# A search for hops corrected by DFT for MgTe2I10: Mg3TeI10

Its self-consistent runs
| Program | Functional | Cutoff (eV) | Cell | Å³/atom | k-points | Energy (eV) | Pressure (GPa) | Largest force (eV/Å) |
| --- | --- | --- | --- | --- | --- | --- | --- | --- |
| VASP | r2scan+rvv10 (charge +1) | 600 | Mg4Te8I39 | 41.088 | 1 | −1188.25484 | −0.895 | 0.4232 |
| VASP | r2scan+rvv10 (charge +1) | 600 | Mg4Te8I39 | 41.088 | 1 | −1188.47726 | −0.876 | 0.4908 |
| VASP | r2scan+rvv10 (charge +1) | 600 | Mg4Te8I39 | 41.088 | 1 | −1188.62294 | −0.840 | 0.3244 |
| VASP | r2scan+rvv10 (charge +1) | 600 | Mg4Te8I39 | 41.088 | 1 | −1188.64170 | −0.745 | 0.6810 |
| VASP | r2scan+rvv10 (charge +1) | 600 | Mg4Te8I39 | 41.088 | 1 | −1188.68350 | −0.803 | 0.1510 |
| VASP | r2scan+rvv10 (charge +1) | 600 | Mg4Te8I39 | 41.088 | 1 | −1188.22230 | −0.884 | 0.5670 |
| VASP | r2scan+rvv10 (charge +1) | 600 | Mg4Te8I39 | 41.088 | 1 | −1188.44846 | −0.866 | 0.6142 |
| VASP | r2scan+rvv10 (charge +1) | 600 | Mg4Te8I39 | 41.088 | 1 | −1188.62563 | −0.826 | 0.3751 |
| VASP | r2scan+rvv10 (charge +1) | 600 | Mg4Te8I39 | 41.088 | 1 | −1188.62949 | −0.698 | 0.9462 |
| VASP | r2scan+rvv10 (charge +1) | 600 | Mg4Te8I39 | 41.088 | 1 | −1188.69278 | −0.780 | 0.1699 |
| VASP | r2scan+rvv10 (charge +1) | 600 | Mg4Te8I39 | 41.088 | 1 | −1188.86120 | −0.798 | 0.2570 |
| VASP | r2scan+rvv10 (charge +1) | 600 | Mg4Te8I39 | 41.088 | 1 | −1188.88014 | −0.732 | 0.1786 |
| VASP | r2scan+rvv10 (charge +1) | 600 | Mg4Te8I39 | 41.088 | 1 | −1188.76713 | −0.801 | 0.4501 |
| VASP | r2scan+rvv10 (charge +1) | 600 | Mg4Te8I39 | 41.088 | 1 | −1188.73879 | −0.643 | 1.0615 |
| VASP | r2scan+rvv10 (charge +1) | 600 | Mg4Te8I39 | 41.088 | 1 | −1188.81331 | −0.750 | 0.2296 |
| VASP | r2scan+rvv10 (charge +1) | 600 | Mg4Te8I39 | 41.088 | 1 | −1187.51426 | −0.901 | 0.3130 |
| VASP | r2scan+rvv10 (charge +1) | 600 | Mg4Te8I39 | 41.088 | 1 | −1187.65756 | −0.920 | 0.2120 |
| VASP | r2scan+rvv10 (charge +1) | 600 | Mg4Te8I39 | 41.088 | 1 | −1187.74638 | −0.902 | 0.1518 |
| VASP | r2scan+rvv10 (charge +1) | 600 | Mg4Te8I39 | 41.088 | 1 | −1187.75448 | −0.816 | 0.5469 |
| VASP | r2scan+rvv10 (charge +1) | 600 | Mg4Te8I39 | 41.088 | 1 | −1187.81171 | −0.891 | 0.2403 |
| VASP | r2scan+rvv10 (charge +1) | 600 | Mg4Te8I39 | 41.088 | 1 | −1187.74744 | −0.838 | 0.5143 |
| VASP | r2scan+rvv10 (charge +1) | 600 | Mg4Te8I39 | 41.088 | 1 | −1187.80858 | −0.808 | 0.6460 |
| VASP | r2scan+rvv10 (charge +1) | 600 | Mg4Te8I39 | 41.088 | 1 | −1187.80045 | −0.881 | 0.1920 |
| VASP | r2scan+rvv10 (charge +1) | 600 | Mg4Te8I39 | 41.088 | 1 | −1187.79642 | −0.880 | 0.1067 |
| VASP | r2scan+rvv10 (charge +1) | 600 | Mg4Te8I39 | 41.088 | 1 | −1187.54424 | −0.916 | 0.3815 |
| VASP | r2scan+rvv10 (charge +1) | 600 | Mg4Te8I39 | 41.088 | 1 | −1187.69761 | −0.919 | 0.2471 |
| VASP | r2scan+rvv10 (charge +1) | 600 | Mg4Te8I39 | 41.088 | 1 | −1187.81853 | −0.889 | 0.1975 |
| VASP | r2scan+rvv10 (charge +1) | 600 | Mg4Te8I39 | 41.088 | 1 | −1187.87409 | −0.812 | 0.3357 |
| VASP | r2scan+rvv10 (charge +1) | 600 | Mg4Te8I39 | 41.088 | 1 | −1187.92165 | −0.885 | 0.1516 |
| VASP | r2scan+rvv10 (charge +1) | 600 | Mg4Te8I39 | 41.088 | 1 | −1187.87274 | −0.853 | 0.6989 |
| VASP | r2scan+rvv10 (charge +1) | 600 | Mg4Te8I39 | 41.088 | 1 | −1187.97787 | −0.841 | 0.2997 |
| VASP | r2scan+rvv10 (charge +1) | 600 | Mg4Te8I39 | 41.088 | 1 | −1187.94374 | −0.903 | 0.1439 |
| VASP | r2scan+rvv10 (charge +1) | 600 | Mg4Te8I39 | 41.088 | 1 | −1187.88829 | −0.702 | 0.7115 |
| VASP | r2scan+rvv10 (charge +1) | 600 | Mg4Te8I39 | 41.088 | 1 | −1188.00519 | −0.697 | 0.6312 |
| VASP | r2scan+rvv10 (charge +1) | 600 | Mg4Te8I39 | 41.088 | 1 | −1188.07154 | −0.699 | 0.5502 |
| VASP | r2scan+rvv10 (charge +1) | 600 | Mg4Te8I39 | 41.088 | 1 | −1188.16988 | −0.702 | 0.4309 |
| VASP | r2scan+rvv10 (charge +1) | 600 | Mg4Te8I39 | 41.088 | 1 | −1188.29811 | −0.673 | 0.2264 |
| VASP | r2scan+rvv10 (charge +1) | 600 | Mg4Te8I39 | 41.088 | 1 | −1188.34465 | −0.628 | 0.4802 |
| VASP | r2scan+rvv10 (charge +1) | 600 | Mg4Te8I39 | 41.088 | 1 | −1188.33668 | −0.641 | 0.1794 |
| VASP | r2scan+rvv10 (charge +1) | 600 | Mg4Te8I39 | 41.088 | 1 | −1188.33486 | −0.619 | 0.0918 |
| VASP | r2scan+rvv10 (charge +1) | 600 | Mg4Te8I39 | 41.088 | 1 | −1188.33404 | −0.643 | 0.1038 |
| VASP | r2scan+rvv10 (charge +1) | 600 | Mg4Te8I39 | 41.088 | 1 | −1187.40823 | −0.838 | 0.2761 |
| VASP | r2scan+rvv10 (charge +1) | 600 | Mg4Te8I39 | 41.088 | 1 | −1187.54123 | −0.847 | 0.1251 |
| VASP | r2scan+rvv10 (charge +1) | 600 | Mg4Te8I39 | 41.088 | 1 | −1188.36719 | −0.804 | 0.4660 |
| VASP | r2scan+rvv10 (charge +1) | 600 | Mg4Te8I39 | 41.088 | 1 | −1188.36325 | −0.624 | 0.8752 |
| VASP | r2scan+rvv10 (charge +1) | 600 | Mg4Te8I39 | 41.088 | 1 | −1188.44664 | −0.763 | 0.1950 |
